# Searches of neighbouring compositions: Co12PbO19

DFT here is VASP in r²SCAN+rVV10. “The potential” is a learned interatomic potential.

The lowest states of the two searches for Co10PbO16, in the potential:
group  atoms  Å³/atom  meV/atom
C2/m      54     9.71       0.0
P3m1      54     9.75       1.8
P-3m1     54     9.76       2.6
R3m       54     9.83      12.5
R3m       54     9.83      15.8
R3m       54     9.89      23.5
R3m       27     9.93      31.9
Pm        54     9.92      40.4
Pmm2      27     9.91      42.3
Cm        54    10.00      44.5
Pm        54    10.00      45.4
Pm        54    10.00      47.0

The lowest of them:
C2/m; a 9.781, b 5.671, c 18.905, α 90.0, β 90.0, γ 90.0
Co 2c 0.000 0.000 0.500
Co 4i 0.334 0.000 0.530
Co 4i 0.667 0.000 0.969
Co 4i 0.671 0.000 0.764
Co 4i 0.165 0.000 0.877
Co 8j 0.418 0.253 0.877
Co 8j 0.583 0.253 0.623
Co 4i 0.835 0.000 0.623
Co 2a 0.000 0.000 0.000
Pb 4i 0.335 0.000 0.738
O 4i 0.000 0.000 0.827
O 4i 0.148 0.000 0.565
O 8j 0.426 0.278 0.565
O 4i 0.334 0.000 0.929
O 8j 0.254 0.235 0.821
O 4i 0.493 0.000 0.821
O 4i 0.520 0.000 0.680
O 8j 0.741 0.223 0.680
O 4i 0.667 0.000 0.571
O 8j 0.574 0.278 0.936
O 4i 0.852 0.000 0.936
O 4i 0.000 0.000 0.674
Co has 4 or 6 O at 1.87–2.17 Å; Pb has 6 O at 2.11–2.22 Å.

The lowest states of the two searches for Co8PbO13, in the potential:
group  atoms  Å³/atom  meV/atom
P21       44     9.24       0.0
P-1       44     9.97      18.7
P1        44     9.68      21.3
P21       44     9.17      29.7
P1        44     9.41      31.1
P21       44     9.31      31.8
P1        22    10.12      34.3
P1        44     9.40      35.0
P-1       44    10.13      38.5
P1        44    10.13      39.0
P1        22    10.11      39.9
P1        22     9.09      47.3

The lowest of them:
P21; a 7.266, b 8.808, c 7.308, α 90.0, β 119.6, γ 90.0
Co 2a 0.770 0.014 0.455
Co 2a 0.921 0.004 0.896
Co 2a 0.195 0.980 0.742
Co 2a 0.626 0.016 0.029
Co 2a 0.953 0.724 0.692
Co 2a 0.518 0.517 0.400
Co 2a 0.655 0.735 0.828
Co 2a 0.195 0.257 0.740
Pb 2a 0.703 0.350 0.734
O 2a 0.238 0.121 0.563
O 2a 0.544 0.137 0.425
O 2a 0.122 0.107 0.141
O 2a 0.984 0.868 0.512
O 2a 0.722 0.885 0.660
O 2a 0.123 0.864 0.912
O 2a 0.681 0.120 0.840
O 2a 0.372 0.125 0.963
O 2a 0.800 0.132 0.264
O 2a 0.026 0.612 0.296
O 2a 0.834 0.873 0.055
O 2a 0.451 0.893 0.791
O 2a 0.594 0.894 0.224
Co has 5 or 6 O at 1.83–2.12 Å; Pb has 4 O at 2.21–2.54 Å; Co–Pb contacts of 2.58 Å.

The lowest of them:
P1; a 4.872, b 5.617, c 7.024, α 108.0, β 94.7, γ 108.8
Co 0.811 0.603 0.088
Co 0.013 0.007 0.488
Co 0.714 0.491 0.468
Co 0.418 0.815 0.292
Co 0.300 0.666 0.767
Co 0.605 0.191 0.695
Pb 0.115 0.130 0.030
O 0.221 0.994 0.732
O 0.808 0.952 0.227
O 0.764 0.239 0.960
O 0.632 0.849 0.542
O 0.190 0.774 0.040
O 0.395 0.148 0.436
O 0.611 0.544 0.822
O 0.961 0.339 0.612
O 0.473 0.485 0.195
O 0.037 0.667 0.344
Co has 4 to 6 O at 1.86–2.15 Å; Pb has 5 O at 2.06–2.32 Å.

The lowest of them:
Pnma; a 9.392, b 5.630, c 8.820, α 90.0, β 90.0, γ 90.0
Co 4c 0.175 0.250 0.366
Co 8d 0.405 0.499 0.134
Co 4c 0.830 0.250 0.643
Pb 4c 0.055 0.250 0.038
O 4c 0.340 0.250 0.252
O 4c 0.660 0.250 0.749
O 4c 0.502 0.250 0.998
O 8d 0.081 0.493 0.256
O 8d 0.242 0.507 0.488
Co has 6 O at 1.85–2.06 Å; Pb has 6 O at 2.38–2.74 Å.

The lowest of them:
P1; a 8.234, b 8.474, c 9.012, α 89.7, β 71.3, γ 89.9
Co 0.274 0.902 0.808
Co 0.664 0.906 0.960
Co 0.069 0.907 0.357
Co 0.314 0.899 0.520
Co 0.349 0.072 0.044
Co 0.984 0.073 0.659
Co 0.065 0.239 0.364
Co 0.268 0.241 0.797
Co 0.667 0.239 0.954
Co 0.971 0.736 0.642
Co 0.346 0.739 0.053
Co 0.664 0.570 0.966
Co 0.056 0.571 0.360
Co 0.275 0.576 0.799
Co 0.352 0.404 0.047
Co 0.974 0.407 0.660
Co 0.958 0.405 0.086
Co 0.963 0.736 0.913
Co 0.953 0.069 0.089
Co 0.623 0.491 0.686
Pb 0.715 0.747 0.279
Pb 0.387 0.547 0.426
Pb 0.469 0.188 0.324
Pb 0.655 0.070 0.597
O 0.764 0.071 0.817
O 0.958 0.073 0.293
O 0.177 0.074 0.947
O 0.265 0.907 0.185
O 0.072 0.892 0.743
O 0.838 0.889 0.053
O 0.400 0.414 0.659
O 0.455 0.571 0.900
O 0.871 0.569 0.563
O 0.358 0.068 0.668
O 0.894 0.909 0.555
O 0.451 0.239 0.900
O 0.149 0.410 0.461
O 0.554 0.402 0.096
O 0.554 0.738 0.096
O 0.157 0.736 0.456
O 0.384 0.742 0.661
O 0.834 0.239 0.050
O 0.265 0.568 0.193
O 0.067 0.583 0.747
O 0.898 0.239 0.563
O 0.758 0.408 0.818
O 0.956 0.404 0.290
O 0.182 0.408 0.944
O 0.781 0.738 0.833
O 0.980 0.744 0.274
O 0.178 0.735 0.946
O 0.265 0.237 0.188
O 0.072 0.243 0.740
O 0.554 0.075 0.090
O 0.546 0.945 0.389
O 0.449 0.905 0.906
O 0.167 0.068 0.456
O 0.841 0.583 0.050
Co has 4 to 6 O at 1.83–2.10 Å; Pb has 4 or 5 O at 2.18–2.65 Å (uncounted ones from 2.69).

The lowest of them:
Pmmn (origin choice 1); a 5.681, b 11.607, c 4.911, α 90.0, β 90.0, γ 90.0
Co 4e 0.000 0.247 0.001
Co 4d 0.750 0.250 0.500
Pb 2a 0.500 0.500 0.374
Pb 2b 0.500 0.000 0.047
O 4e 0.000 0.163 0.334
O 4e 0.000 0.333 0.667
O 8g 0.752 0.336 0.166
Co has 6 O at 1.90–1.93 Å; Pb has 6 O at 2.38–2.59 Å.
